# A pull to the peak of the stress for S1: Y2Ta2Po

Its self-consistent runs. More runs aren't shown, and the results use them
| Program | Functional | Cutoff (eV) | Cell | Å³/atom | k-points | Energy (eV) | Pressure (GPa) | Largest force (eV/Å) |
| --- | --- | --- | --- | --- | --- | --- | --- | --- |
| Our DFT code | r2scan+rvv10 | 500 | Y4Ta4Po2 | 26.466 | 62 | −89006.27018 | −0.197 | 0.0019 |
| Our DFT code | r2scan+rvv10 | 500 | Y4Ta4Po2 | 26.736 | 62 | −89006.26082 | −1.003 | 0.0006 |
| Our DFT code | r2scan+rvv10 | 500 | Y4Ta4Po2 | 26.727 | 62 | −89006.26015 | −1.036 | 0.0016 |
| Our DFT code | r2scan+rvv10 | 500 | Y4Ta4Po2 | 26.491 | 62 | −89006.27026 | −0.277 | 0.0006 |
| Our DFT code | r2scan+rvv10 | 500 | Y4Ta4Po2 | 26.894 | 62 | −89006.17458 | −0.960 | 0.0007 |
| Our DFT code | r2scan+rvv10 | 500 | Y4Ta4Po2 | 26.909 | 62 | −89006.17488 | −1.027 | 0.0013 |
| Our DFT code | r2scan+rvv10 | 500 | Y4Ta4Po2 | 27.436 | 62 | −89005.89825 | −1.625 | 0.0016 |
| Our DFT code | r2scan+rvv10 | 500 | Y4Ta4Po2 | 27.517 | 62 | −89005.90050 | −1.750 | 0.0064 |
| Our DFT code | r2scan+rvv10 | 500 | Y4Ta4Po2 | 27.535 | 62 | −89005.90061 | −1.775 | 0.0035 |
| Our DFT code | r2scan+rvv10 | 500 | Y4Ta4Po2 | 28.134 | 62 | −89005.53093 | −1.630 | 0.0019 |
| Our DFT code | r2scan+rvv10 | 500 | Y4Ta4Po2 | 28.397 | 62 | −89005.54733 | −1.668 | 0.0010 |
| Our DFT code | r2scan+rvv10 | 500 | Y4Ta4Po2 | 28.470 | 62 | −89005.54799 | −1.701 | 0.0018 |
| Our DFT code | r2scan+rvv10 | 500 | Y4Ta4Po2 | 27.225 | 62 | −89006.05557 | −1.487 | 0.0056 |
| Our DFT code | r2scan+rvv10 | 500 | Y4Ta4Po2 | 27.208 | 62 | −89006.05575 | −1.449 | 0.0002 |
| Our DFT code | r2scan+rvv10 | 500 | Y4Ta4Po2 | 28.004 | 62 | −89005.72201 | −1.983 | 0.0013 |
| Our DFT code | r2scan+rvv10 | 500 | Y4Ta4Po2 | 27.939 | 62 | −89005.72277 | −1.912 | 0.0053 |
| Our DFT code | r2scan+rvv10 | 500 | Y4Ta4Po2 | 27.738 | 62 | −89005.81341 | −1.898 | 0.0004 |
| Our DFT code | r2scan+rvv10 | 500 | Y4Ta4Po2 | 28.205 | 62 | −89005.63274 | −1.897 | 0.0084 |
| Our DFT code | r2scan+rvv10 | 500 | Y4Ta4Po2 | 28.179 | 62 | −89005.63275 | −1.827 | 0.0087 |
| Our DFT code | r2scan+rvv10 | 500 | Y4Ta4Po2 | 28.189 | 62 | −89005.63280 | −1.853 | 0.0056 |
